# A search for the first reaction for S1: NaCr3Cl8O

Its self-consistent runs, the preliminary ones and those for corrections included. Energies and band edges depend on the cutoff and k-points, and different programs and functionals share no zero
| Program | Functional | Cutoff (eV) | Cell | Å³/atom | k-points | Energy (eV) | Pressure (GPa) | Largest force (eV/Å) |
| --- | --- | --- | --- | --- | --- | --- | --- | --- |
| VASP | r2scan+rvv10 (spin) | 500 | Cr2Cl6 | 23.656 | 5 | −79.96390 |  | 0.0427 |
| VASP | r2scan+rvv10 (spin) | 600 | Cr2Cl6 | 22.090 | 5 | −80.05517 | 0.006 | 0.0027 |
| VASP | r2scan+rvv10 | 500 | Cr2Cl6 | 22.090 | 5 | −74.74173 |  | 0.5082 |
| VASP | r2scan+rvv10 (spin) | 500 | Cr2Cl6 | 22.090 | 5 | −80.00688 |  | 0.0051 |
| VASP | r2scan+rvv10 (spin) | 500 | Cr2Cl6 | 22.090 | 5 | −79.98528 |  | 0.0213 |
| VASP | r2scan+rvv10 (spin) | 500 | Cr4Cl12 | 22.090 | 4 | −160.01402 |  | 0.0095 |
| VASP | r2scan+rvv10 (spin) | 500 | Cr2Cl6 | 22.090 | 8 | −80.00794 |  | 0.0037 |
| VASP | r2scan+rvv10 (spin) | 500 | Cr4Cl12 | 22.090 | 4 | −159.97103 |  | 0.0204 |
| VASP | r2scan+rvv10 (spin) | 600 | Cr2Cl6 | 22.090 | 23 | −80.05476 | 0.098 | 0.0023 |
| VASP | r2scan+rvv10 (spin) | 500 | Na1Cl1 | 21.943 | 10 | −13.30872 |  | 0.0000 |
| VASP | r2scan+rvv10 | 600 | Na1Cl1 | 21.407 | 8 | −13.31157 | 0.001 | 0.0000 |
| VASP | r2scan+rvv10 | 600 | Na1Cl1 | 21.407 | 22 | −13.31332 | 0.087 | 0.0000 |
| VASP | r2scan+rvv10 (spin) | 500 | Cr4O6 | 9.773 | 13 | −125.14555 |  | 0.0436 |
| VASP | r2scan+rvv10 (spin) | 600 | Cr4O6 | 9.686 | 10 | −125.20748 | 0.102 | 0.0005 |
| VASP | r2scan+rvv10 | 500 | Cr4O6 | 9.686 | 13 | −117.00098 |  | 1.2994 |
| VASP | r2scan+rvv10 (spin) | 500 | Cr4O6 | 9.686 | 13 | −125.14691 |  | 0.0029 |
| VASP | r2scan+rvv10 (spin) | 500 | Cr4O6 | 9.686 | 13 | −125.13954 |  | 0.4577 |
| VASP | r2scan+rvv10 (spin) | 500 | Cr4O6 | 9.686 | 13 | −125.25606 |  | 0.2017 |
| VASP | r2scan+rvv10 (spin) | 500 | Cr4O6 | 9.686 | 13 | −125.39213 |  | 0.3998 |
| VASP | r2scan+rvv10 (spin) | 500 | Cr8O12 | 9.686 | 16 | −250.62409 |  | 0.5019 |
| VASP | r2scan+rvv10 (spin) | 600 | Cr4O6 | 9.569 | 10 | −125.51719 | 0.011 | 0.0075 |
| VASP | r2scan+rvv10 (spin) | 600 | Cr8O12 | 9.587 | 8 | −250.88161 | 0.012 | 0.0080 |
| VASP | r2scan+rvv10 (spin) | 500 | Mg4O8 | 9.434 | 8 | −85.56784 |  | 0.1088 |
| VASP | r2scan+rvv10 | 600 | Mg4O8 | 9.289 | 6 | −85.58660 | 0.085 | 0.0065 |
| VASP | r2scan+rvv10 | 600 | Mg4O8 | 9.289 | 22 | −85.58614 | 0.089 | 0.0067 |
| VASP | r2scan+rvv10 (spin) | 500 | Mg1O1 | 9.263 | 16 | −15.89598 |  | 0.0000 |
| VASP | r2scan+rvv10 | 600 | Mg1O1 | 9.173 | 16 | −15.89379 | 0.041 | 0.0000 |
| VASP | r2scan+rvv10 | 600 | Mg1O1 | 9.173 | 47 | −15.89402 | 0.042 | 0.0000 |
| VASP | r2scan+rvv10 (spin) | 500 | Mg12O12 | 9.341 | 7 | −189.66485 |  | 0.0317 |
| VASP | r2scan+rvv10 | 600 | Mg12O12 | 9.227 | 6 | −189.64492 | 0.024 | 0.0032 |
| VASP | r2scan+rvv10 | 600 | Mg12O12 | 9.227 | 14 | −189.64770 | 0.016 | 0.0028 |
| VASP | r2scan+rvv10 (spin) | 500 | Mg8O8 | 9.372 | 8 | −126.07959 |  | 0.0653 |
| VASP | r2scan+rvv10 | 600 | Mg8O8 | 9.251 | 8 | −126.07333 | 0.035 | 0.0068 |
| VASP | r2scan+rvv10 | 600 | Mg8O8 | 9.251 | 21 | −126.07379 | 0.041 | 0.0067 |
| VASP | r2scan+rvv10 (spin) | 500 | Mg1Cl2 | 23.414 | 10 | −22.14087 |  | 0.0087 |
| VASP | r2scan+rvv10 | 600 | Mg1Cl2 | 22.031 | 8 | −22.15665 | −0.005 | 0.0004 |
| VASP | r2scan+rvv10 | 600 | Mg1Cl2 | 22.031 | 40 | −22.15685 | 0.071 | 0.0010 |
| VASP | r2scan+rvv10 (spin) | 500 | Na6Mg1Cl8 | 23.144 | 3 | −102.00602 |  | 0.0344 |
| VASP | r2scan+rvv10 | 600 | Na6Mg1Cl8 | 22.393 | 3 | −102.03801 | 0.019 | 0.0000 |
| VASP | r2scan+rvv10 | 600 | Na6Mg1Cl8 | 22.393 | 8 | −102.05134 | 0.089 | 0.0017 |
| VASP | r2scan+rvv10 (spin) | 500 | Cr2Cl6 | 23.791 | 10 | −79.95654 |  | 0.0726 |
| VASP | r2scan+rvv10 (spin) | 600 | Cr2Cl6 | 22.180 | 10 | −80.05294 | 0.008 | 0.0050 |
| VASP | r2scan+rvv10 | 500 | Cr2Cl6 | 22.180 | 10 | −74.76013 |  | 0.4716 |
| VASP | r2scan+rvv10 (spin) | 500 | Cr2Cl6 | 22.180 | 10 | −80.00566 |  | 0.0052 |
| VASP | r2scan+rvv10 (spin) | 500 | Cr2Cl6 | 22.180 | 10 | −79.98527 |  | 0.0255 |
| VASP | r2scan+rvv10 (spin) | 500 | Cr4Cl12 | 22.180 | 6 | −159.99714 |  | 0.0337 |
| VASP | r2scan+rvv10 (spin) | 500 | Cr2Cl6 | 22.180 | 11 | −80.00527 |  | 0.0060 |
| VASP | r2scan+rvv10 (spin) | 500 | Cr4Cl12 | 22.180 | 6 | −159.97905 |  | 0.0305 |
| VASP | r2scan+rvv10 (spin) | 500 | Cr4Cl12 | 22.180 | 6 | −160.00964 |  | 0.0102 |
| VASP | r2scan+rvv10 (spin) | 600 | Cr2Cl6 | 22.180 | 39 | −80.05272 | 0.092 | 0.0057 |
| VASP | r2scan+rvv10 (spin) | 500 | Na2Mg2Cl6 | 22.818 | 5 | −70.85353 |  | 0.0207 |
| VASP | r2scan+rvv10 | 600 | Na2Mg2Cl6 | 22.130 | 4 | −70.88439 | 0.023 | 0.0026 |
| VASP | r2scan+rvv10 | 600 | Na2Mg2Cl6 | 22.130 | 18 | −70.88528 | 0.125 | 0.0017 |
| VASP | r2scan+rvv10 (spin) | 500 | Na4Mg2Cl8 | 22.209 | 8 | −97.45978 |  | 0.0152 |
| VASP | r2scan+rvv10 | 600 | Na4Mg2Cl8 | 21.554 | 6 | −97.49924 | 0.004 | 0.0131 |
| VASP | r2scan+rvv10 | 600 | Na4Mg2Cl8 | 21.554 | 22 | −97.50037 | 0.099 | 0.0131 |
